# A search for the whole electrode reaction for S15: Y2Ti3Pb3H30

Its self-consistent runs, the preliminary ones and those for corrections included. Energies and band edges depend on the cutoff and k-points, and different programs and functionals share no zero
| Program | Functional | Cutoff (eV) | Cell | Å³/atom | k-points | Energy (eV) | Pressure (GPa) | Largest force (eV/Å) |
| --- | --- | --- | --- | --- | --- | --- | --- | --- |
| VASP | r2scan+rvv10 (spin) | 500 | H2 | 11.780 | 30 | −6.81535 |  | 0.0908 |
| VASP | r2scan+rvv10 | 600 | H2 | 12.342 | 18 | −6.82594 | −0.005 | 0.0026 |
| VASP | r2scan+rvv10 | 600 | H2 | 92.853 | 18 | −6.81724 | 0.263 | 0.1970 |
| VASP | r2scan+rvv10 | 600 | H2 | 10.020 | 6 | −6.82759 | 0.105 | 0.0569 |
| VASP | r2scan+rvv10 | 600 | H2 | 15.795 | 22 | −6.82385 | 0.030 | 0.0083 |
| VASP | r2scan+rvv10 | 600 | H2 | 11.696 | 18 | −6.82570 | −0.004 | 0.0037 |
| VASP | r2scan+rvv10 (spin) | 500 | Ti1H2 | 7.190 | 30 | −23.39856 |  | 0.0000 |
| VASP | r2scan+rvv10 | 600 | Ti1H2 | 7.049 | 40 | −23.42828 | −0.040 | 0.0000 |
| VASP | r2scan+rvv10 (spin) | 500 | Ti1H2 | 7.049 | 102 | −23.41273 |  | 0.0000 |
| VASP | r2scan+rvv10 | 500 | Ti1H2 | 7.049 | 102 | −23.41273 |  | 0.0000 |
| VASP | r2scan+rvv10 | 600 | Ti1H2 | 7.049 | 405 | −23.43035 | 0.011 | 0.0000 |
| VASP | r2scan+rvv10 (spin) | 500 | Y6H18 | 9.594 | 6 | −199.47806 |  | 0.0717 |
| VASP | r2scan+rvv10 | 600 | Y6H18 | 9.476 | 12 | −199.57973 | 0.034 | 0.0033 |
| VASP | r2scan+rvv10 | 600 | Y6H18 | 9.476 | 32 | −199.58255 | −0.078 | 0.0027 |
| VASP | r2scan+rvv10 (spin) | 500 | H4 | 16.113 | 15 | −13.61795 |  | 0.0800 |
| VASP | r2scan+rvv10 | 600 | H4 | 82.450 | 12 | −13.63370 | 0.179 | 0.0944 |
| VASP | r2scan+rvv10 (spin) | 500 | H4 | 13.946 | 24 | −13.63070 |  | 0.0919 |
| VASP | r2scan+rvv10 | 600 | H4 | 11.521 | 16 | −13.65657 | 0.006 | 0.0059 |
| VASP | r2scan+rvv10 | 600 | H4 | 12.553 | 18 | −13.65714 | 0.002 | 0.0015 |
| VASP | r2scan+rvv10 | 600 | H4 | 12.553 | 80 | −13.65718 | −0.217 | 0.0014 |
| VASP | r2scan+rvv10 (spin) | 500 | Li1H1 | 8.104 | 20 | −8.42751 |  | 0.0000 |
| VASP | r2scan+rvv10 | 600 | Li1H1 | 8.014 | 16 | −8.43561 | 0.008 | 0.0000 |
| VASP | r2scan+rvv10 | 600 | Li1H1 | 8.014 | 56 | −8.43626 | −0.307 | 0.0000 |
| VASP | r2scan+rvv10 (spin) | 500 | Y1H2 | 11.700 | 10 | −29.32114 |  | 0.0000 |
| VASP | r2scan+rvv10 (spin) | 600 | Y1H2 | 11.639 | 16 | −29.36987 | −0.006 | 0.0000 |
| VASP | r2scan+rvv10 (spin) | 600 | Y1H2 | 11.639 | 16 | −29.36987 | −0.013 | 0.0000 |
| VASP | r2scan+rvv10 (spin) | 500 | Y1H2 | 11.639 | 35 | −29.35849 |  | 0.0000 |
| VASP | r2scan+rvv10 | 500 | Y1H2 | 11.639 | 35 | −29.35844 |  | 0.0000 |
| VASP | r2scan+rvv10 | 600 | Y1H2 | 11.639 | 120 | −29.36942 | −0.053 | 0.0000 |
| VASP | r2scan+rvv10 (spin) | 500 | Li30Pb8 | 19.322 | 3 | −579.78256 |  | 0.0607 |
| VASP | r2scan+rvv10 | 600 | Li30Pb8 | 19.120 | 4 | −580.10909 | 0.016 | 0.0137 |
| VASP | r2scan+rvv10 | 600 | Li30Pb8 | 19.120 | 8 | −580.08056 | −0.078 | 0.0127 |
| VASP | r2scan+rvv10 (spin) | 500 | Ti3 | 17.185 | 16 | −44.64643 |  | 0.0000 |
| VASP | r2scan+rvv10 | 600 | Ti3 | 16.887 | 25 | −44.69181 | 0.173 | 0.0000 |
| VASP | r2scan+rvv10 (spin) | 500 | Ti3 | 16.887 | 48 | −44.66066 |  | 0.0000 |
| VASP | r2scan+rvv10 | 500 | Ti3 | 16.887 | 48 | −44.66066 |  | 0.0000 |
| VASP | r2scan+rvv10 | 600 | Ti3 | 16.887 | 190 | −44.70477 | −0.005 | 0.0000 |
| VASP | r2scan+rvv10 (spin) | 500 | H10Ti6 | 7.932 | 14 | −131.92443 |  | 0.3634 |
| VASP | r2scan+rvv10 | 600 | H10Ti6 | 7.776 | 24 | −132.10407 | −0.105 | 0.0273 |
| VASP | r2scan+rvv10 (spin) | 500 | H10Ti6 | 7.776 | 68 | −131.99430 |  | 0.0245 |
| VASP | r2scan+rvv10 | 500 | H10Ti6 | 7.776 | 68 | −131.99430 |  | 0.0239 |
| VASP | r2scan+rvv10 | 600 | H10Ti6 | 7.776 | 109 | −132.10739 | −0.106 | 0.0251 |
| VASP | r2scan+rvv10 (spin) | 500 | Li7Pb2 | 18.261 | 7 | −142.82864 |  | 0.0860 |
| VASP | r2scan+rvv10 | 600 | Li7Pb2 | 18.222 | 12 | −143.01987 | 0.020 | 0.0055 |
| VASP | r2scan+rvv10 | 600 | Li7Pb2 | 18.222 | 44 | −142.94911 | −0.069 | 0.0198 |
